# Thermal expansion and heat capacity: Rb3SrCaCdCl9, polymorph S1117

The nominal charges in Rb3SrCaCdCl9 are Rb +1, Sr +2, Ca +2, Cd +2 and Cl -1.

Thermal expansion and heat capacity of polymorph S1117, from harmonic phonons in the learned potential
| At 300 K | Value | Error bar | The bar covers |
| --- | --- | --- | --- |
| Volume expansion, first order (10⁻⁶/K) | 82.1 | ±11.4 | supercell, mesh and strain; the two theories |
| Volume expansion, quasi-harmonic over volume (10⁻⁶/K) | 93.4 | ±11.4 | the two theories; the fit's range |
| Grüneisen parameter, αBV/Cv | 1.72 | ±0.24 | supercell, mesh and strain; the two theories |
| Cp (J/(K mol of atoms)) | 25.08 | ±0.31 | supercell, mesh and strain; the expansion's bar |
| Vibrational entropy (J/(K mol of atoms)) | 43.72 | ±0.08 | supercell, mesh and strain |
| Static bulk modulus (GPa) | 28.3 | ±0.1 | supercell, mesh and strain |
| Bulk modulus, quasi-harmonic over volume (GPa) | 24.5 | ±0.2 | the fit's range |
| Cp (J/(g K)) | 0.461 | ±0.006 | supercell, mesh and strain; the expansion's bar |
| Debye temperature of the hot limit, from the mean square frequency (K) | 267 | not calculated | nothing |

Linear expansion of S1117 at 300 K, to first order (10⁻⁶/K)
| Run | Along a | Along b | Along c | Least principal value | Middle | Greatest |
| --- | --- | --- | --- | --- | --- | --- |
| Main | 30.1 | 24.1 | 33.0 | 12.0 | 30.0 | 40.1 |
| Repeated with other settings | 28.3 | 19.7 | 42.6 | 7.8 | 20.9 | 55.0 |

Against temperature
| T (K) | Volume expansion, first order (10⁻⁶/K) | Volume expansion, quasi-harmonic over volume (10⁻⁶/K) | Cp, first order (J/(g K)) | Bulk modulus, quasi-harmonic over volume (GPa) |
| --- | --- | --- | --- | --- |
| 100 | 65.9 | 67.7 | 0.352 | 26.9 |
| 200 | 78.8 | 85.0 | 0.434 | 25.7 |
| 300 | 82.1 | 93.4 | 0.461 | 24.5 |
| 400 | 83.3 | 100.5 | 0.476 | 23.2 |
| 600 | 84.3 | 116.2 | 0.496 | 20.5 |

Sources of the error bar on the first-order volume expansion of S1117, added in quadrature
| Source | Arithmetic | Change (10⁻⁶/K) |
| --- | --- | --- |
| supercell, mesh and strain | 83.65 − 82.10 | 1.55 |
| the two theories | 93.41 − 82.10 | 11.31 |

Limits and warnings
No bar covers anharmonicity beyond the quasi-harmonic level or the functional's error.
The two runs' linear values differ by over half of their range, so the anisotropy isn't resolved.
With the force constants interpolated between the supercell's own wave vectors, S1117 has imaginary modes down to 0.13i THz, which are left out of any sum that meets them. At q = (0, 0, 1/2) in the conventional cell's reciprocal axes, interpolation gives 0.13i THz, and a supercell that holds that wave vector gives 0.20 THz. So that mode is an artefact of the interpolation.
In S1117 63% of the rms force at 300 K isn't harmonic, so its values at that temperature and above are rough.
For Rb in S1117 47% of the rms force isn't harmonic at 100 K, so that element's motion is rough from there.
No separate long-range electric term is added to the phonons, so the splitting of longitudinal from transverse optical modes is missing at Γ and rough near it.
Values above room temperature assume that the phase survives.

Wall time and hardware
The relaxation and the phonons at rest, under strain and at each volume, with their tests, in the learned potential, for S1117 (60 atoms in the cell): 45 s on one H100 and 20 CPU cores, both shared with up to five other calculations.
